# A search for the first reaction for S3: TlPd2Cl5

Its self-consistent runs, the preliminary ones and those for corrections included. Energies and band edges depend on the cutoff and k-points, and different programs and functionals share no zero
| Program | Functional | Cutoff (eV) | Cell | Å³/atom | k-points | Energy (eV) | Pressure (GPa) | Largest force (eV/Å) |
| --- | --- | --- | --- | --- | --- | --- | --- | --- |
| VASP | r2scan+rvv10 (spin) | 500 | Pd2Cl4 | 23.257 | 14 | −69.23004 |  | 0.0046 |
| VASP | r2scan+rvv10 | 600 | Pd2Cl4 | 21.706 | 14 | −69.29580 | −0.017 | 0.0032 |
| VASP | r2scan+rvv10 | 600 | Pd2Cl4 | 21.706 | 64 | −69.29589 | 0.092 | 0.0048 |
| VASP | r2scan+rvv10 | 600 | Pd2Cl4 | 21.706 | 52 | −69.29586 | 0.091 | 0.0048 |
| VASP | r2scan+rvv10 (spin) | 500 | Tl1Pd1Cl3 | 23.754 | 8 | −95.52814 |  | 0.0000 |
| VASP | r2scan+rvv10 | 600 | Tl1Pd1Cl3 | 23.282 | 8 | −95.55498 | 0.111 | 0.0000 |
| VASP | r2scan+rvv10 (spin) | 500 | Tl1Pd1Cl3 | 23.282 | 10 | −95.50391 |  | 0.0000 |
| VASP | r2scan+rvv10 | 500 | Tl1Pd1Cl3 | 23.282 | 10 | −95.50262 |  | 0.0000 |
| VASP | r2scan+rvv10 | 600 | Tl1Pd1Cl3 | 23.282 | 28 | −95.51882 | 0.284 | 0.0000 |
| VASP | r2scan+rvv10 (spin) | 500 | Ag1Cl1 | 21.444 | 10 | −25.80402 |  | 0.0000 |
| VASP | r2scan+rvv10 | 600 | Ag1Cl1 | 20.829 | 8 | −25.82017 | 0.029 | 0.0000 |
| VASP | r2scan+rvv10 | 600 | Ag1Cl1 | 20.829 | 29 | −25.83056 | 0.046 | 0.0000 |
| VASP | r2scan+rvv10 (spin) | 500 | Tl16Pd12Cl40 | 27.310 | 3 | −1389.15850 |  | 0.1793 |
| VASP | r2scan+rvv10 | 600 | Tl16Pd12Cl40 | 25.512 | 2 | −1390.01121 | 0.010 | 0.0052 |
| VASP | r2scan+rvv10 | 600 | Tl16Pd12Cl40 | 25.512 | 6 | −1390.00378 | 0.063 | 0.0075 |
| VASP | r2scan+rvv10 (spin) | 500 | Ag1Cl6Pd1Tl2 | 25.048 | 6 | −188.73960 |  | 0.0114 |
| VASP | r2scan+rvv10 (spin) | 600 | Ag1Cl6Pd1Tl2 | 24.464 | 6 | −188.80465 | −0.043 | 0.0008 |
| VASP | r2scan+rvv10 | 500 | Ag1Cl6Pd1Tl2 | 24.464 | 14 | −188.75232 |  | 0.0246 |
| VASP | r2scan+rvv10 (spin) | 500 | Ag1Cl6Pd1Tl2 | 24.464 | 14 | −188.75841 |  | 0.0386 |
| VASP | r2scan+rvv10 (spin) | 500 | Ag2Cl12Pd2Tl4 | 24.464 | 10 | −377.50777 |  | 0.0345 |
| VASP | r2scan+rvv10 (spin) | 500 | Ag1Cl6Pd1Tl2 | 24.460 | 24 | −188.74782 |  | 0.0765 |
| VASP | r2scan+rvv10 (spin) | 500 | Ag1Cl6Pd1Tl2 | 24.460 | 24 | −188.74774 |  | 0.0707 |
| VASP | r2scan+rvv10 (spin) | 600 | Ag1Cl6Pd1Tl2 | 24.464 | 34 | −188.79906 | 0.169 | 0.0385 |
